# A pull to the peak of the stress for F1-1: Li20Zr2Ti

Its self-consistent runs, the preliminary ones and those for corrections included. Energies and band edges depend on the cutoff and k-points, and different programs and functionals share no zero
| Program | Functional | Cutoff (eV) | Cell | Å³/atom | k-points | Energy (eV) | Pressure (GPa) | Largest force (eV/Å) |
| --- | --- | --- | --- | --- | --- | --- | --- | --- |
| Our DFT code | r2scan+rvv10 | 500 | Li20Zr2Ti1 | 20.730 | 71 | −14991.21920 | 0.000 | 0.0001 |
| Our DFT code | r2scan+rvv10 | 500 | Li20Zr2Ti1 | 20.788 | 114 | −14991.20926 | 0.000 | 0.0025 |
| Our DFT code | r2scan+rvv10 | 500 | Li20Zr2Ti1 | 20.878 | 98 | −14991.20426 | −0.099 | 0.0008 |
| Our DFT code | r2scan+rvv10 | 500 | Li20Zr2Ti1 | 21.088 | 98 | −14991.20519 | −0.285 | 0.0006 |
| Our DFT code | r2scan+rvv10 | 500 | Li20Zr2Ti1 | 21.088 | 98 | −14991.19966 | −0.248 | 0.0009 |
| Our DFT code | r2scan+rvv10 | 500 | Li20Zr2Ti1 | 20.877 | 98 | −14991.20369 | −0.121 | 0.0018 |
| Our DFT code | r2scan+rvv10 | 500 | Li20Zr2Ti1 | 20.877 | 98 | −14991.20041 | −0.098 | 0.0009 |
| Our DFT code | r2scan+rvv10 | 500 | Li20Zr2Ti1 | 20.877 | 98 | −14991.20099 | −0.098 | 0.0011 |
| Our DFT code | r2scan+rvv10 | 500 | Li20Zr2Ti1 | 20.895 | 98 | −14991.20751 | −0.142 | 0.0014 |
| Our DFT code | r2scan+rvv10 | 500 | Li20Zr2Ti1 | 20.900 | 98 | −14991.20750 | −0.146 | 0.0004 |
| Our DFT code | r2scan+rvv10 | 500 | Li20Zr2Ti1 | 21.216 | 98 | −14991.12862 | −0.502 | 0.0010 |
| Our DFT code | r2scan+rvv10 | 500 | Li20Zr2Ti1 | 21.074 | 98 | −14991.13313 | −0.388 | 0.0001 |
| Our DFT code | r2scan+rvv10 | 500 | Li20Zr2Ti1 | 21.066 | 98 | −14991.13324 | −0.380 | 0.0017 |
| Our DFT code | r2scan+rvv10 | 500 | Li20Zr2Ti1 | 21.009 | 98 | −14991.18889 | −0.278 | 0.0001 |
| Our DFT code | r2scan+rvv10 | 500 | Li20Zr2Ti1 | 20.965 | 98 | −14991.18951 | −0.235 | 0.0005 |
| Our DFT code | r2scan+rvv10 | 500 | Li20Zr2Ti1 | 21.026 | 98 | −14991.16445 | −0.317 | 0.0004 |
| Our DFT code | r2scan+rvv10 | 500 | Li20Zr2Ti1 | 21.085 | 98 | −14991.13318 | −0.389 | 0.0001 |
| Our DFT code | r2scan+rvv10 | 500 | Li20Zr2Ti1 | 21.076 | 98 | −14991.13325 | −0.385 | 0.0021 |
| Our DFT code | r2scan+rvv10 | 500 | Li20Zr2Ti1 | 21.122 | 98 | −14991.09708 | −0.444 | 0.0001 |
| Our DFT code | r2scan+rvv10 | 500 | Li20Zr2Ti1 | 21.111 | 98 | −14991.09711 | −0.435 | 0.0015 |
| Our DFT code | r2scan+rvv10 | 500 | Li20Zr2Ti1 | 21.141 | 98 | −14991.05880 | −0.475 | 0.0007 |
| Our DFT code | r2scan+rvv10 | 500 | Li20Zr2Ti1 | 21.131 | 98 | −14991.05892 | −0.469 | 0.0012 |
| Our DFT code | r2scan+rvv10 | 500 | Li20Zr2Ti1 | 21.146 | 98 | −14991.01869 | −0.500 | 0.0009 |
| Our DFT code | r2scan+rvv10 | 500 | Li20Zr2Ti1 | 21.124 | 98 | −14991.01878 | −0.488 | 0.0003 |
| Our DFT code | r2scan+rvv10 | 500 | Li20Zr2Ti1 | 21.110 | 98 | −14990.97947 | −0.511 | 0.0001 |
| Our DFT code | r2scan+rvv10 | 500 | Li20Zr2Ti1 | 20.990 | 98 | −14990.98078 | −0.442 | 0.0006 |
| Our DFT code | r2scan+rvv10 | 500 | Li20Zr2Ti1 | 20.944 | 98 | −14990.98107 | −0.416 | 0.0010 |
